# A search under pressure: Na5SbO

DFT here is VASP in r²SCAN+rVV10.

S1 at 2 GPa, as DFT relaxed it:
Pnma; a 5.756, b 6.207, c 15.593, α 90.0, β 90.0, γ 90.0
Na 8d 0.517 0.523 0.257
Na 8d 0.305 0.504 0.424
Na 4c 0.603 0.250 0.904
Sb 4c 0.288 0.250 0.099
O 4c 0.745 0.750 0.180
Na has 4 Sb/O at 2.26–3.55 Å.

VASP's OSZICAR for S1 at 2 GPa, and the stress from its OUTCAR, to which the script adds a correction for the finite basis (the Pulay stress):
       N       E                     dE             d eps       ncg     rms          rms(c)
DAV:   1    -0.215827881607E+03   -0.21583E+03   -0.54604E+00  8175   0.140E+01    0.281E+00
DAV:   2    -0.215547624147E+03    0.28026E+00   -0.69101E-01  9285   0.825E+00    0.799E-01
DAV:   3    -0.215545985217E+03    0.16389E-02   -0.19273E-01  9075   0.197E+00    0.621E-01
DAV:   4    -0.215550383048E+03   -0.43978E-02   -0.75352E-02  9060   0.192E+00    0.622E-01
DAV:   5    -0.215538111995E+03    0.12271E-01   -0.31524E-02  9015   0.100E+00    0.703E-02
DAV:   6    -0.215538459174E+03   -0.34718E-03   -0.85731E-03  9690   0.360E-01    0.113E-01
DAV:   7    -0.215537845112E+03    0.61406E-03   -0.44367E-04  6720   0.137E-01    0.431E-02
DAV:   8    -0.215537748073E+03    0.97039E-04   -0.27236E-04  6660   0.950E-02    0.538E-03
DAV:   9    -0.215537706611E+03    0.41462E-04   -0.16000E-05  4200   0.336E-02    0.560E-03
DAV:  10    -0.215537639805E+03    0.66807E-04   -0.49965E-06  3510   0.495E-02    0.492E-03
DAV:  11    -0.215537641997E+03   -0.21917E-05   -0.24786E-06  3510   0.293E-02
   1 F= -.21553764E+03 E0= -.21553764E+03  d E =-.111084E-15
  in kB      17.18337    20.62469    21.77162     0.00000     0.00000     0.00000
  external pressure =       19.86 kB  Pullay stress =        0.00 kB

S2 at 2 GPa, as DFT relaxed it:
C2/m; a 15.650, b 6.225, c 5.739, α 90.0, β 91.0, γ 90.0
Na 4i 0.844 0.500 0.108
Na 8j 0.673 0.755 0.306
Na 4g 0.000 0.737 0.000
Na 4h 0.000 0.283 0.500
Sb 4i 0.849 0.000 0.222
O 4i 0.570 0.000 0.238
Na has 4 Sb/O at 2.25–3.53 Å.

VASP's OSZICAR for S2 at 2 GPa, and the stress from its OUTCAR, to which the script adds a correction for the finite basis (the Pulay stress):
       N       E                     dE             d eps       ncg     rms          rms(c)
DAV:   1    -0.107982581830E+03   -0.10798E+03   -0.30806E+00  6376   0.140E+01    0.258E+00
DAV:   2    -0.107762526989E+03    0.22005E+00   -0.54481E-01  6712   0.798E+00    0.595E-01
DAV:   3    -0.107765509424E+03   -0.29824E-02   -0.11640E-01  6496   0.187E+00    0.460E-01
DAV:   4    -0.107764618540E+03    0.89088E-03   -0.27454E-02  6392   0.174E+00    0.323E-01
DAV:   5    -0.107761341772E+03    0.32768E-02   -0.13594E-02  6360   0.939E-01    0.115E-01
DAV:   6    -0.107761092547E+03    0.24923E-03   -0.18007E-03  6976   0.370E-01    0.452E-02
DAV:   7    -0.107760875490E+03    0.21706E-03   -0.42918E-04  6040   0.108E-01    0.117E-02
DAV:   8    -0.107760842302E+03    0.33188E-04   -0.21434E-05  3880   0.484E-02    0.935E-03
DAV:   9    -0.107760837029E+03    0.52726E-05   -0.18994E-06  2848   0.335E-02    0.719E-03
DAV:  10    -0.107760825918E+03    0.11112E-04   -0.16721E-06  2800   0.326E-02    0.448E-03
DAV:  11    -0.107760821051E+03    0.48664E-05   -0.15597E-06  2640   0.318E-02    0.215E-03
DAV:  12    -0.107760821670E+03   -0.61889E-06   -0.15602E-06  2480   0.320E-02
   1 F= -.10776082E+03 E0= -.10776082E+03  d E =-.375743E-30
  in kB      19.65273    19.69445    18.72900     0.00000    -0.00000     0.11118
  external pressure =       19.36 kB  Pullay stress =        0.00 kB

S3 at 2 GPa, as DFT relaxed it:
C2/m; a 31.737, b 6.205, c 5.734, α 90.0, β 99.3, γ 90.0
Na 8j 0.914 0.746 0.220
Na 8j 0.748 0.259 0.726
Na 4g 0.000 0.263 0.000
Na 8j 0.663 0.744 0.461
Na 4h 0.000 0.282 0.500
Na 4i 0.674 0.500 0.059
Na 4i 0.922 0.500 0.814
Sb 4i 0.826 0.500 0.049
Sb 4i 0.575 0.500 0.297
O 4i 0.785 0.000 0.559
O 4i 0.535 0.000 0.797
Na has 4 Sb/O at 2.25–3.60 Å.

VASP's OSZICAR for S3 at 2 GPa, and the stress from its OUTCAR, to which the script adds a correction for the finite basis (the Pulay stress):
       N       E                     dE             d eps       ncg     rms          rms(c)
DAV:   1    -0.215687713892E+03   -0.21569E+03   -0.52630E+00  7575   0.139E+01    0.244E+00
DAV:   2    -0.215471505534E+03    0.21621E+00   -0.53160E-01  8940   0.739E+00    0.789E-01
DAV:   3    -0.215464835520E+03    0.66700E-02   -0.15558E-01  8310   0.179E+00    0.590E-01
DAV:   4    -0.215472354517E+03   -0.75190E-02   -0.83767E-02  8640   0.204E+00    0.692E-01
DAV:   5    -0.215457843315E+03    0.14511E-01   -0.33770E-02  8265   0.104E+00    0.865E-02
DAV:   6    -0.215458118471E+03   -0.27516E-03   -0.99256E-03  8820   0.374E-01    0.106E-01
DAV:   7    -0.215457637773E+03    0.48070E-03   -0.40532E-04  7215   0.136E-01    0.550E-02
DAV:   8    -0.215457454348E+03    0.18342E-03   -0.28863E-04  6525   0.910E-02    0.612E-03
DAV:   9    -0.215457377838E+03    0.76510E-04   -0.18004E-05  4950   0.282E-02    0.586E-03
DAV:  10    -0.215457327559E+03    0.50280E-04   -0.39378E-06  3315   0.380E-02    0.502E-03
DAV:  11    -0.215457322105E+03    0.54538E-05   -0.16209E-06  3315   0.282E-02
   1 F= -.21545732E+03 E0= -.21545732E+03  d E =-.495834E-25
  in kB      20.87205    18.53091    20.41771     0.00000    -0.00000    -0.09685
  external pressure =       19.94 kB  Pullay stress =        0.00 kB

Na3Sb at 2 GPa, as DFT relaxed it:
Fm-3m; a 7.244, b 7.244, c 7.244, α 90.0, β 90.0, γ 90.0
Na 8c 0.250 0.750 0.750
Na 4b 0.500 0.000 0.000
Sb 4a 0.000 0.000 0.000
Na has 4 or 6 Sb at 3.14–3.62 Å.

VASP's OSZICAR for Na3Sb at 2 GPa, and the stress from its OUTCAR, to which the script adds a correction for the finite basis (the Pulay stress):
       N       E                     dE             d eps       ncg     rms          rms(c)
DAV:   1    -0.373545494139E+02   -0.37355E+02   -0.96132E-01  1416   0.136E+01    0.546E-01
DAV:   2    -0.373479147316E+02    0.66347E-02   -0.55380E-02  1656   0.408E+00    0.275E-01
DAV:   3    -0.373464430036E+02    0.14717E-02   -0.12843E-02  1472   0.149E+00    0.880E-02
DAV:   4    -0.373463993292E+02    0.43674E-04   -0.79869E-04  1448   0.748E-01    0.503E-02
DAV:   5    -0.373462425709E+02    0.15676E-03   -0.32148E-04  1616   0.268E-01    0.200E-02
DAV:   6    -0.373462555956E+02   -0.13025E-04   -0.34695E-05  1520   0.101E-01    0.699E-03
DAV:   7    -0.373462475755E+02    0.80201E-05   -0.62272E-06  1200   0.422E-02    0.302E-03
DAV:   8    -0.373462526910E+02   -0.51155E-05   -0.32227E-07   704   0.845E-03    0.545E-04
DAV:   9    -0.373462502449E+02    0.24462E-05   -0.53611E-08   728   0.710E-03    0.141E-04
DAV:  10    -0.373462503282E+02   -0.83391E-07   -0.49936E-08   664   0.691E-03
   1 F= -.37346250E+02 E0= -.37346250E+02  d E =-.141754E-13
  in kB      19.75388    19.75388    19.75388     0.00000    -0.00000    -0.00000
  external pressure =       19.75 kB  Pullay stress =        0.00 kB

Na2O at 2 GPa, as DFT relaxed it:
Fm-3m; a 5.404, b 5.404, c 5.404, α 90.0, β 90.0, γ 90.0
Na 8c 0.250 0.750 0.750
O 4a 0.000 0.000 0.000
Na has 4 O at 2.34 Å.

VASP's OSZICAR for Na2O at 2 GPa, and the stress from its OUTCAR, to which the script adds a correction for the finite basis (the Pulay stress):
       N       E                     dE             d eps       ncg     rms          rms(c)
DAV:   1    -0.165780251951E+02   -0.16578E+02   -0.10611E+00  1536   0.505E+00    0.114E+00
DAV:   2    -0.165413636632E+02    0.36662E-01   -0.25803E-01  1920   0.231E+00    0.477E-01
DAV:   3    -0.165387414207E+02    0.26222E-02   -0.79799E-03  1520   0.630E-01    0.200E-01
DAV:   4    -0.165377167576E+02    0.10247E-02   -0.17207E-03  1632   0.399E-01    0.224E-02
DAV:   5    -0.165376737105E+02    0.43047E-04   -0.11792E-04  1680   0.104E-01    0.123E-02
DAV:   6    -0.165376356444E+02    0.38066E-04   -0.19207E-05  1648   0.331E-02    0.644E-03
DAV:   7    -0.165376362173E+02   -0.57284E-06   -0.14963E-06  1616   0.849E-03
   1 F= -.16537636E+02 E0= -.16537636E+02  d E =-.682070E-23
  in kB      19.52487    19.52487    19.52487    -0.00000     0.00000     0.00000
  external pressure =       19.52 kB  Pullay stress =        0.00 kB
